# Searches of neighbouring compositions: MnV3Pd2F21

DFT here is VASP in r²SCAN+rVV10. “The potential” is a learned interatomic potential.

Mn2PdF9, as DFT relaxed it:
P-1; a 4.934, b 5.352, c 11.259, α 83.2, β 77.8, γ 89.6
Mn 1b 0.000 0.000 0.500
Mn 1h 0.500 0.500 0.500
Mn 2i 0.333 0.337 0.832
Pd 2i 0.827 0.836 0.837
F 2i 0.738 0.578 0.320
F 2i 0.944 0.067 0.346
F 2i 0.837 0.381 0.116
F 2i 0.660 0.779 0.543
F 2i 0.783 0.297 0.544
F 2i 0.995 0.836 0.116
F 2i 0.413 0.253 0.982
F 2i 0.500 0.054 0.781
F 2i 0.339 0.489 0.218
Mn has 6 F at 1.81–2.11 Å; Pd has 6 F at 2.13–2.14 Å.

The relaxation of Mn2PdF9 on the coarser k-mesh, printed by the script:
step   energy/eV  volume/Å³  force/(eV/Å)  pressure/GPa  cycles
   1  -215.59382    290.586          0.32         1.467      21
   2  -215.59199    284.805        0.2998         1.881      11
   3  -215.62736    288.842        0.1097        -0.024      14
   4  -215.62919    288.719        0.0663         0.039      12
   5    -215.631     289.87        0.0391        -0.092      15
   6  -215.63375     289.87        0.0928        -0.139      20
   7  -215.62584    284.104        0.0978         0.445      11
   8  -215.63609    288.423        0.0395         0.043      15

VASP's OSZICAR for Mn2PdF9, on the final 5×5×2 k-mesh:
       N       E                     dE             d eps       ncg     rms          rms(c)
DAV:   1     0.665695553109E+04    0.66570E+04   -0.11145E+05 18942   0.250E+03
DAV:   2     0.121905642775E+04   -0.54379E+04   -0.50848E+04 19284   0.124E+03
DAV:   3    -0.115530795251E+03   -0.13346E+04   -0.12250E+04 28428   0.691E+02
DAV:   4    -0.317220177696E+03   -0.20169E+03   -0.18519E+03 30188   0.321E+02
DAV:   5    -0.340984177653E+03   -0.23764E+02   -0.22223E+02 30256   0.126E+02
DAV:   6    -0.344167636477E+03   -0.31835E+01   -0.30626E+01 30336   0.394E+01    0.551E+01
DAV:   7    -0.224486265688E+03    0.11968E+03   -0.71105E+01 26760   0.113E+02    0.269E+01
DAV:   8    -0.215420213790E+03    0.90661E+01   -0.41286E+01 29184   0.789E+01    0.175E+01
DAV:   9    -0.215724147513E+03   -0.30393E+00   -0.39835E+00 28616   0.273E+01    0.172E+01
DAV:  10    -0.215697806397E+03    0.26341E-01   -0.81642E-01 30352   0.117E+01    0.145E+01
DAV:  11    -0.215617250706E+03    0.80556E-01   -0.26865E+00 24840   0.229E+01    0.238E+00
DAV:  12    -0.215629892633E+03   -0.12642E-01   -0.25496E-01 29488   0.772E+00    0.112E+00
DAV:  13    -0.215631508752E+03   -0.16161E-02   -0.41769E-02 29816   0.339E+00    0.902E-01
DAV:  14    -0.215635290312E+03   -0.37816E-02   -0.60300E-03 29712   0.764E-01    0.468E-01
DAV:  15    -0.215635884849E+03   -0.59454E-03   -0.20066E-03 27704   0.850E-01    0.148E-01
DAV:  16    -0.215636061641E+03   -0.17679E-03   -0.86285E-04 29544   0.280E-01    0.662E-02
DAV:  17    -0.215636073474E+03   -0.11833E-04   -0.12000E-04 25912   0.214E-01    0.397E-02
DAV:  18    -0.215636081394E+03   -0.79202E-05   -0.48236E-05 17968   0.131E-01    0.279E-02
DAV:  19    -0.215636085845E+03   -0.44502E-05   -0.21721E-05 13832   0.596E-02
   1 F= -.21563609E+03 E0= -.21563609E+03  d E =-.107073E-13  mag=    17.9997

MnPdF5, as DFT relaxed it:
P-1; a 7.084, b 7.318, c 7.643, α 91.2, β 113.5, γ 90.3
Mn 1e 0.500 0.500 0.000
Mn 1f 0.500 0.000 0.500
Mn 1d 0.500 0.000 0.000
Mn 1h 0.500 0.500 0.500
Pd 1a 0.000 0.000 0.000
Pd 1g 0.000 0.500 0.500
Pd 1c 0.000 0.500 0.000
Pd 1b 0.000 0.000 0.500
F 2i 0.426 0.762 0.422
F 2i 0.214 0.443 0.402
F 2i 0.789 0.056 0.103
F 2i 0.215 0.555 0.901
F 2i 0.019 0.252 0.609
F 2i 0.500 0.449 0.263
F 2i 0.499 0.949 0.763
F 2i 0.114 0.252 0.059
F 2i 0.782 0.940 0.593
F 2i 0.439 0.261 0.922
Mn has 6 F at 1.83–2.05 Å; Pd has 4 F at 1.98–2.00 Å.

The relaxation of MnPdF5 on the coarser k-mesh, printed by the script:
step   energy/eV  volume/Å³  force/(eV/Å)  pressure/GPa  cycles
   1  -266.16011    366.442        0.2614         1.204      22
   2  -266.14856    359.151        0.2398         1.753      14
   3  -266.21411    363.103          0.08         0.216      14
   4  -266.20358    363.103        0.0793        -0.203      15
   5  -266.22097    364.279        0.0195         0.023      14
   6  -266.24351    364.279        0.0853         -0.04      27
   7  -266.22483    371.606        0.1005        -0.716      15
   8  -266.24731    363.254        0.0421         0.098      14
   9  -266.24824    363.091        0.0162         0.082      14

VASP's OSZICAR for MnPdF5, on the final 4×3×4 k-mesh:
       N       E                     dE             d eps       ncg     rms          rms(c)
DAV:   1     0.822126641063E+04    0.82213E+04   -0.13600E+05 22000   0.246E+03
DAV:   2     0.150553323365E+04   -0.67157E+04   -0.63116E+04 22552   0.124E+03
DAV:   3    -0.127217641129E+03   -0.16328E+04   -0.15050E+04 34280   0.684E+02
DAV:   4    -0.381093608516E+03   -0.25388E+03   -0.23315E+03 36504   0.329E+02
DAV:   5    -0.413167386098E+03   -0.32074E+02   -0.29412E+02 36584   0.121E+02
DAV:   6    -0.418310228577E+03   -0.51428E+01   -0.48633E+01 36584   0.477E+01    0.714E+01
DAV:   7    -0.273920380404E+03    0.14439E+03   -0.97214E+01 32224   0.105E+02    0.402E+01
DAV:   8    -0.267357510051E+03    0.65629E+01   -0.42514E+01 36024   0.411E+01    0.334E+01
DAV:   9    -0.266162549337E+03    0.11950E+01   -0.14818E+01 35608   0.475E+01    0.285E+01
DAV:  10    -0.266436098360E+03   -0.27355E+00   -0.17339E+00 35984   0.127E+01    0.264E+01
DAV:  11    -0.266120872978E+03    0.31523E+00   -0.21519E+00 32104   0.192E+01    0.885E+00
DAV:  12    -0.266203075883E+03   -0.82203E-01   -0.58734E-01 36360   0.669E+00    0.230E+00
DAV:  13    -0.266239031160E+03   -0.35955E-01   -0.77336E-02 35776   0.421E+00    0.197E+00
DAV:  14    -0.266246639726E+03   -0.76086E-02   -0.25090E-02 35616   0.144E+00    0.649E-01
DAV:  15    -0.266247858247E+03   -0.12185E-02   -0.43309E-03 35920   0.938E-01    0.350E-01
DAV:  16    -0.266248961092E+03   -0.11028E-02   -0.25692E-03 36264   0.536E-01    0.190E-01
DAV:  17    -0.266249182021E+03   -0.22093E-03   -0.93128E-04 34296   0.355E-01    0.152E-01
DAV:  18    -0.266249227874E+03   -0.45853E-04   -0.15461E-04 28632   0.185E-01    0.753E-02
DAV:  19    -0.266249325681E+03   -0.97807E-04   -0.11600E-04 29696   0.115E-01    0.362E-02
DAV:  20    -0.266249363685E+03   -0.38004E-04   -0.33635E-05 17768   0.650E-02    0.248E-02
DAV:  21    -0.266249388891E+03   -0.25206E-04   -0.19274E-05 15664   0.462E-02    0.167E-02
DAV:  22    -0.266249406821E+03   -0.17930E-04   -0.51526E-05 20032   0.488E-02    0.152E-02
DAV:  23    -0.266249413338E+03   -0.65174E-05   -0.14676E-05 14184   0.371E-02
   1 F= -.26624941E+03 E0= -.26624941E+03  d E =-.125773E-14  mag=    15.9999

MnF3, as DFT relaxed it:
C2/c; a 8.896, b 5.083, c 5.373, α 90.0, β 124.2, γ 90.0
Mn 4d 0.250 0.250 0.500
F 4e 0.000 0.648 0.750
F 8f 0.200 0.043 0.755
Mn has 6 F at 1.87–1.97 Å.

The relaxation of MnF3 on the coarser k-mesh, printed by the script:
step  energy/eV  volume/Å³  force/(eV/Å)  pressure/GPa  cycles
   1   -71.8471    109.342        0.0258        -1.186      20
   2  -71.85827    107.169        0.0339        -0.449      16
   3  -71.87693      103.3        0.0951        -0.567      15
   4  -71.88044    103.133        0.0599         0.565      14
   5  -71.88842    102.323        0.0415         0.127      15
   6  -71.89146    100.429        0.0418        -0.417      15
   7  -71.89175    100.199         0.015         0.128      12
   8  -71.89248     100.51         0.006          0.07      14

VASP's OSZICAR for MnF3, on the final 8×8×8 k-mesh:
       N       E                     dE             d eps       ncg     rms          rms(c)
DAV:   1     0.134472602568E+04    0.13447E+04   -0.44578E+04 47461   0.250E+03
DAV:   2     0.821799764304E+02   -0.12625E+04   -0.11799E+04 47950   0.121E+03
DAV:   3    -0.101324082127E+03   -0.18350E+03   -0.17264E+03 58093   0.452E+02
DAV:   4    -0.111263794070E+03   -0.99397E+01   -0.96459E+01 57949   0.116E+02
DAV:   5    -0.111619766030E+03   -0.35597E+00   -0.34893E+00 55576   0.191E+01
DAV:   6    -0.111643549700E+03   -0.23784E-01   -0.23602E-01 57264   0.507E+00    0.266E+01
DAV:   7    -0.753182266593E+02    0.36325E+02   -0.23137E+01 47704   0.106E+02    0.119E+01
DAV:   8    -0.718713265205E+02    0.34469E+01   -0.15121E+01 56400   0.858E+01    0.607E+00
DAV:   9    -0.719670055258E+02   -0.95679E-01   -0.61938E-01 54591   0.166E+01    0.420E+00
DAV:  10    -0.718496995657E+02    0.11731E+00   -0.79840E-01 49256   0.125E+01    0.148E+00
DAV:  11    -0.718771501882E+02   -0.27451E-01   -0.55018E-02 54728   0.616E+00    0.673E-01
DAV:  12    -0.718840232586E+02   -0.68731E-02   -0.16109E-02 52872   0.346E+00    0.250E-01
DAV:  13    -0.718856761579E+02   -0.16529E-02   -0.32770E-03 54592   0.222E+00    0.181E-01
DAV:  14    -0.718861585696E+02   -0.48241E-03   -0.10336E-03 52664   0.128E+00    0.546E-02
DAV:  15    -0.718862137851E+02   -0.55216E-04   -0.11030E-04 56608   0.226E-01    0.355E-02
DAV:  16    -0.718862427771E+02   -0.28992E-04   -0.40275E-05 51112   0.136E-01    0.166E-02
DAV:  17    -0.718862532077E+02   -0.10431E-04   -0.37416E-06 27320   0.906E-02    0.740E-03
DAV:  18    -0.718862568180E+02   -0.36103E-05   -0.21633E-06 24168   0.601E-02    0.286E-03
DAV:  19    -0.718862575735E+02   -0.75548E-06   -0.16948E-06 22392   0.275E-02
   1 F= -.71886258E+02 E0= -.71885101E+02  d E =-.231303E-02  mag=     8.0000

Mn2F7, as DFT relaxed it:
P21; a 7.170, b 4.945, c 12.739, α 90.0, β 97.4, γ 90.0
Mn 2a 0.527 0.255 0.610
Mn 2a 0.578 0.771 0.823
Mn 2a 0.923 0.271 0.178
Mn 2a 0.975 0.754 0.390
F 2a 0.510 0.449 0.310
F 2a 0.541 0.064 0.888
F 2a 0.673 0.154 0.178
F 2a 0.723 0.870 0.384
F 2a 0.653 0.588 0.933
F 2a 0.559 0.540 0.522
F 2a 0.613 0.471 0.737
F 2a 0.901 0.441 0.313
F 2a 0.855 0.571 0.119
F 2a 0.774 0.129 0.600
F 2a 0.823 0.883 0.805
F 2a 0.942 0.101 0.064
F 2a 0.999 0.967 0.260
F 2a 0.049 0.041 0.476
Mn has 6 F at 1.69–2.03 Å.

The relaxation of Mn2F7 on the coarser k-mesh, printed by the script:
step   energy/eV  volume/Å³  force/(eV/Å)  pressure/GPa  cycles
   1  -304.21079    457.997        0.3785        -1.109      23
   2  -304.23023    448.893        0.3723        -0.825      11
   3  -304.25811    444.877        0.0482          0.12      15
   4  -304.26054    448.625         0.106         0.355      11
   5  -304.25986     451.95        0.0365        -0.173      15
   6  -304.26084    449.154        0.0592        -0.161      13
   7  -304.26399    447.865        0.0214         0.022      13

VASP's OSZICAR for Mn2F7, on the final 5×3×2 k-mesh:
       N       E                     dE             d eps       ncg     rms          rms(c)
DAV:   1     0.100782638013E+05    0.10078E+05   -0.14553E+05 12300   0.250E+03
DAV:   2     0.213039383866E+04   -0.79479E+04   -0.74064E+04 13212   0.119E+03
DAV:   3     0.278838645995E+02   -0.21025E+04   -0.19074E+04 18444   0.751E+02
DAV:   4    -0.406244009058E+03   -0.43413E+03   -0.39054E+03 19512   0.429E+02
DAV:   5    -0.479628553990E+03   -0.73385E+02   -0.68186E+02 18416   0.254E+02
DAV:   6    -0.491682434400E+03   -0.12054E+02   -0.11786E+02 19872   0.817E+01    0.633E+01
DAV:   7    -0.319416637361E+03    0.17227E+03   -0.10274E+02 17616   0.123E+02    0.288E+01
DAV:   8    -0.303484724659E+03    0.15932E+02   -0.75972E+01 19480   0.105E+02    0.152E+01
DAV:   9    -0.304456692852E+03   -0.97197E+00   -0.93850E+00 18936   0.517E+01    0.106E+01
DAV:  10    -0.304153619394E+03    0.30307E+00   -0.99425E-01 19704   0.166E+01    0.812E+00
DAV:  11    -0.304153856497E+03   -0.23710E-03   -0.26005E+00 18216   0.191E+01    0.468E+00
DAV:  12    -0.304209946768E+03   -0.56090E-01   -0.63723E-01 16960   0.174E+01    0.128E+00
DAV:  13    -0.304242136077E+03   -0.32189E-01   -0.12948E-01 19176   0.561E+00    0.853E-01
DAV:  14    -0.304247512437E+03   -0.53764E-02   -0.20566E-02 18840   0.304E+00    0.385E-01
DAV:  15    -0.304250060932E+03   -0.25485E-02   -0.49700E-03 19744   0.837E-01    0.255E-01
DAV:  16    -0.304251437518E+03   -0.13766E-02   -0.20175E-03 19024   0.689E-01    0.109E-01
DAV:  17    -0.304251593636E+03   -0.15612E-03   -0.57830E-04 18944   0.377E-01    0.495E-02
DAV:  18    -0.304251639183E+03   -0.45547E-04   -0.11431E-04 13032   0.140E-01    0.275E-02
DAV:  19    -0.304251652320E+03   -0.13137E-04   -0.43889E-05  9064   0.782E-02    0.171E-02
DAV:  20    -0.304251659372E+03   -0.70513E-05   -0.19556E-05  7872   0.484E-02
   1 F= -.30425166E+03 E0= -.30425103E+03  d E =-.125767E-02  mag=    28.0012

VF3, as DFT relaxed it:
C2/c; a 8.522, b 4.977, c 5.287, α 90.0, β 121.9, γ 90.0
V 4c 0.250 0.250 0.000
F 8f 0.685 0.072 0.753
F 4e 0.500 0.382 0.250
V has 6 F at 1.91–1.96 Å.

The relaxation of VF3 on the coarser k-mesh, printed by the script:
step  energy/eV  volume/Å³  force/(eV/Å)  pressure/GPa  cycles
   1  -74.91657    100.209        0.2012        -1.068      38
   2  -74.93231     98.215        0.1855        -0.849      23
   3  -74.94458     95.885        0.2136        -1.087      17
   4  -74.95053     94.196        0.1812         0.732      26
   5   -74.9582     95.956        0.0311         0.078      24
   6  -74.95933     95.187        0.0135        -0.008      14

VASP's OSZICAR for VF3, on the final 6×6×5 k-mesh:
       N       E                     dE             d eps       ncg     rms          rms(c)
DAV:   1     0.175042397033E+04    0.17504E+04   -0.35551E+04 19536   0.204E+03
DAV:   2     0.200033771518E+03   -0.15504E+04   -0.14754E+04 25129   0.117E+03
DAV:   3    -0.908399087072E+02   -0.29087E+03   -0.27694E+03 33225   0.519E+02
DAV:   4    -0.113767026640E+03   -0.22927E+02   -0.22304E+02 33944   0.176E+02
DAV:   5    -0.114776932664E+03   -0.10099E+01   -0.95738E+00 33129   0.326E+01
DAV:   6    -0.114883634089E+03   -0.10670E+00   -0.10081E+00 33721   0.842E+00    0.227E+01
DAV:   7    -0.767518117402E+02    0.38132E+02   -0.29733E+01 27970   0.730E+01    0.142E+01
DAV:   8    -0.744503955397E+02    0.23014E+01   -0.18041E+01 34128   0.612E+01    0.906E+00
DAV:   9    -0.746595930461E+02   -0.20920E+00   -0.61081E-01 30779   0.107E+01    0.807E+00
DAV:  10    -0.748443074183E+02   -0.18471E+00   -0.19985E+00 32120   0.140E+01    0.290E+00
DAV:  11    -0.748852292483E+02   -0.40922E-01   -0.94409E-02 33402   0.467E+00    0.264E+00
DAV:  12    -0.749297647090E+02   -0.44535E-01   -0.19427E-01 32336   0.461E+00    0.142E+00
DAV:  13    -0.749463040496E+02   -0.16539E-01   -0.16495E-02 33766   0.161E+00    0.824E-01
DAV:  14    -0.749543257070E+02   -0.80217E-02   -0.15696E-02 32246   0.149E+00    0.440E-01
DAV:  15    -0.749571676644E+02   -0.28420E-02   -0.10028E-02 32932   0.102E+00    0.210E-01
DAV:  16    -0.749576682720E+02   -0.50061E-03   -0.15007E-03 33580   0.540E-01    0.152E-01
DAV:  17    -0.749580748792E+02   -0.40661E-03   -0.24233E-03 33557   0.355E-01    0.123E-01
DAV:  18    -0.749582428655E+02   -0.16799E-03   -0.85797E-04 27268   0.196E-01    0.112E-01
DAV:  19    -0.749585797356E+02   -0.33687E-03   -0.70853E-03 32350   0.519E-01    0.993E-02
DAV:  20    -0.749587534829E+02   -0.17375E-03   -0.13653E-03 33827   0.262E-01    0.819E-02
DAV:  21    -0.749588627388E+02   -0.10926E-03   -0.10631E-03 25879   0.227E-01    0.621E-02
DAV:  22    -0.749589632882E+02   -0.10055E-03   -0.19217E-03 32048   0.278E-01    0.449E-02
DAV:  23    -0.749590452823E+02   -0.81994E-04   -0.10279E-03 23596   0.207E-01    0.306E-02
DAV:  24    -0.749590923504E+02   -0.47068E-04   -0.13000E-03 29349   0.218E-01    0.241E-02
DAV:  25    -0.749591210995E+02   -0.28749E-04   -0.55987E-04 21756   0.148E-01    0.184E-02
DAV:  26    -0.749591259055E+02   -0.48060E-05   -0.10996E-03 26710   0.199E-01    0.150E-02
DAV:  27    -0.749591255643E+02    0.34119E-06   -0.81178E-04 25146   0.179E-01    0.107E-02
DAV:  28    -0.749591440116E+02   -0.18447E-04   -0.18021E-05 20948   0.515E-02    0.506E-03
DAV:  29    -0.749591473660E+02   -0.33544E-05   -0.69234E-05 14258   0.629E-02    0.401E-03
DAV:  30    -0.749591476397E+02   -0.27371E-06   -0.62106E-05 16143   0.533E-02    0.323E-03
DAV:  31    -0.749591493012E+02   -0.16615E-05   -0.88641E-06 12387   0.327E-02
   1 F= -.74959149E+02 E0= -.74959149E+02  d E =-.334118E-16  mag=     4.0000

The lowest states of the two searches for MnF3, in the potential:
group  atoms  Å³/atom  meV/atom
C2/c       8    12.23       0.0
C2/c       8    12.24       0.0
C2/c       8    12.25       0.3
C2/c       8    12.25       0.3
P-1       24    12.50       2.2
Pnma      16    12.67       3.5
Pnma      16    12.67       3.5
Pnma      16    12.68       4.3
Pnma      16    12.68       4.3
P42/n     32    12.82       5.6
C2/m      16    12.98       6.6
C2        32    12.27       7.3

The lowest of them:
C2/c; a 8.799, b 4.967, c 5.481, α 90.0, β 125.2, γ 90.0
Mn 4d 0.750 0.250 0.000
F 4e 0.000 0.373 0.250
F 8f 0.810 0.956 0.236
Mn has 6 F at 1.81–2.07 Å.

The lowest states of the two searches for MnPdF6, in the potential:
group  atoms  Å³/atom  meV/atom
R-3        8    12.04       0.0
R-3        8    12.04       0.0
P1        24    12.21       2.8
P-31c     16    12.01       3.3
P-31c     16    12.01       3.3
P-1       16    12.25       3.9
P-1       16    12.25       3.9
P1        32    12.36       5.0
P-1       32    12.06       6.1
P-1       32    12.47       7.0
P21/c     16    12.46       7.1
P1        32    12.17       8.1

The lowest of them:
R-3; a 4.939, b 4.939, c 13.675, α 90.0, β 90.0, γ 120.0
Mn 3a 0.000 0.000 0.000
Pd 3b 0.333 0.667 0.167
F 18f 0.367 0.332 0.257
Mn has 6 F at 1.81 Å; Pd has 6 F at 2.14 Å.

The lowest states of the two searches for MnPdF5, in the potential:
group  atoms  Å³/atom  meV/atom
P-1       28    13.09       0.0
P-1       14    13.08       0.9
P-1       14    13.07       0.9
P-1       28    13.38       3.1
P-1       28    13.44       3.3
P-1       28    13.37       3.6
P-1       28    13.33       3.7
P-1       14    13.06       3.9
P-1       14    13.06       3.9
P-1       14    13.21       4.0
P-1       14    13.05       5.4
P-1       14    13.15       7.0

The lowest of them:
P-1; a 7.057, b 7.340, c 7.678, α 91.7, β 112.8, γ 90.5
Mn 1e 0.500 0.500 0.000
Mn 1f 0.500 0.000 0.500
Mn 1d 0.500 0.000 0.000
Mn 1h 0.500 0.500 0.500
Pd 1a 0.000 0.000 0.000
Pd 1g 0.000 0.500 0.500
Pd 1c 0.000 0.500 0.000
Pd 1b 0.000 0.000 0.500
F 2i 0.426 0.765 0.420
F 2i 0.216 0.444 0.404
F 2i 0.786 0.056 0.098
F 2i 0.218 0.556 0.907
F 2i 0.011 0.253 0.599
F 2i 0.502 0.446 0.267
F 2i 0.498 0.946 0.766
F 2i 0.106 0.252 0.052
F 2i 0.780 0.941 0.589
F 2i 0.435 0.264 0.920
Mn has 6 F at 1.81–2.09 Å; Pd has 4 F at 1.96–1.98 Å.

The lowest states of the two searches for Mn2PdF9, in the potential:
group  atoms  Å³/atom  meV/atom
P-1       24    12.11       0.0
P-1       24    12.10       0.0
P-1       24    12.26       0.4
P-1       24    12.38       3.4
P-1       24    12.38       3.4
P1        24    12.39       3.7
P1        24    12.39       3.7
P-1       24    12.55       4.3
P-1       24    12.12       6.8
P-1       24    12.15       7.0
P1        24    12.11       7.1
P1        24    12.11       7.1

The lowest of them:
P-1; a 4.948, b 5.362, c 11.299, α 97.7, β 101.9, γ 90.1
Mn 1b 0.000 0.000 0.500
Mn 1h 0.500 0.500 0.500
Mn 2i 0.669 0.663 0.832
Pd 2i 0.173 0.164 0.836
F 2i 0.263 0.422 0.319
F 2i 0.052 0.932 0.346
F 2i 0.162 0.616 0.119
F 2i 0.331 0.223 0.541
F 2i 0.227 0.701 0.543
F 2i 0.007 0.162 0.117
F 2i 0.593 0.746 0.982
F 2i 0.501 0.943 0.785
F 2i 0.655 0.513 0.216
Mn has 6 F at 1.80–2.12 Å; Pd has 6 F at 2.13–2.14 Å.

The lowest states of the two searches for MnVF6, in the potential:
group  atoms  Å³/atom  meV/atom
P-1       16    12.99       0.0
P-1       16    13.01       0.0
P-1        8    12.96       0.6
P-1        8    12.97       0.6
P-1       48    13.34       1.8
P21/c     16    13.38       2.2
P21/c     16    13.37       2.2
P-1       24    13.29       2.2
P-1       48    13.64       4.4
P2/c      32    13.71       4.6
P42/n     32    13.72       4.9
P2/c      32    13.83       5.1

The lowest of them:
P-1; a 5.093, b 5.438, c 8.909, α 74.3, β 90.0, γ 62.2
Mn 2i 0.261 0.992 0.753
V 1c 0.000 0.500 0.000
V 1h 0.500 0.500 0.500
F 2i 0.586 0.732 0.949
F 2i 0.499 0.741 0.614
F 2i 0.044 0.749 0.825
F 2i 0.428 0.277 0.676
F 2i 0.897 0.267 0.563
F 2i 0.997 0.277 0.884
Mn has 6 F at 2.06–2.14 Å; V has 6 F at 1.80–1.86 Å.
